# Thermodynamic integration for Os: Os5Pd3

Its self-consistent runs, the preliminary ones and those for corrections included. Energies and band edges depend on the cutoff and k-points, and different programs and functionals share no zero
| Program | Functional | Cutoff (eV) | Cell | Å³/atom | k-points | Energy (eV) | Pressure (GPa) | Largest force (eV/Å) |
| --- | --- | --- | --- | --- | --- | --- | --- | --- |
| VASP | r2scan+rvv10 | 600 | Os2 | 13.932 | 120 | −107.66292 | 0.352 | 0.0000 |
| VASP | r2scan+rvv10 | 600 | Os16 | 16.074 | 55 | −844.96860 | −10.125 | 5.2030 |
| VASP | r2scan+rvv10 | 600 | Os16 | 13.840 | 53 | −859.31063 | 8.420 | 4.3641 |
| VASP | r2scan+rvv10 | 600 | Os24 | 16.258 | 31 | −1258.98422 | 11.898 | 10.9819 |
| VASP | r2scan+rvv10 | 600 | Os24 | 14.747 | 31 | −1280.66778 | −2.782 | 6.8819 |
| VASP | r2scan+rvv10 | 600 | Os16 | 15.291 | 55 | −846.36197 | 2.958 | 8.1091 |
| VASP | r2scan+rvv10 | 600 | Os16 | 14.776 | 53 | −855.22575 | −9.308 | 6.1977 |
| VASP | r2scan+rvv10 | 600 | Os24 | 15.018 | 31 | −1280.88873 | −10.065 | 5.9877 |
| VASP | r2scan+rvv10 | 600 | Os24 | 14.551 | 31 | −1283.74654 | −3.741 | 6.6567 |
| VASP | r2scan+rvv10 | 600 | Os16 | 16.282 | 55 | −847.40041 | −18.096 | 4.5088 |
| VASP | r2scan+rvv10 | 600 | Os16 | 14.543 | 53 | −858.05784 | −9.010 | 4.9098 |
| VASP | r2scan+rvv10 | 600 | Os24 | 14.239 | 31 | −1288.52407 | −2.985 | 4.1189 |
| VASP | r2scan+rvv10 | 600 | Os24 | 14.134 | 31 | −1284.78015 | 6.304 | 5.6106 |
| VASP | r2scan+rvv10 | 600 | Os16 | 14.115 | 55 | −858.78267 | 1.758 | 4.3049 |
| VASP | r2scan+rvv10 | 600 | Os16 | 16.899 | 53 | −840.07758 | −1.476 | 6.2793 |
| VASP | r2scan+rvv10 | 600 | Os24 | 14.931 | 31 | −1284.73586 | −16.720 | 4.7547 |
| VASP | r2scan+rvv10 | 600 | Os24 | 16.265 | 31 | −1262.53074 | −2.625 | 5.7665 |
| VASP | r2scan+rvv10 | 600 | Os16 | 18.400 | 55 | −832.97446 | −10.433 | 11.8546 |
| VASP | r2scan+rvv10 | 600 | Os16 | 16.824 | 53 | −842.06855 | −15.684 | 8.5070 |
